# Thermal expansion and heat capacity: VBSO3, polymorph S14

The nominal charges in VBSO3 are V +5, B +3, S -2 and O -2.

Thermal expansion and heat capacity of polymorph S14, from harmonic phonons in the learned potential
| At 300 K | Value | Error bar | The bar covers |
| --- | --- | --- | --- |
| Volume expansion, first order (10⁻⁶/K) | 29.1 | ±2.5 | supercell, mesh and strain; the two theories |
| Volume expansion, quasi-harmonic over volume (10⁻⁶/K) | 27.6 | ±3.6 | the two theories; the fit's range |
| Grüneisen parameter, αBV/Cv | 0.47 | ±0.04 | supercell, mesh and strain; the two theories |
| Cp (J/(K mol of atoms)) | 16.33 | ±0.01 | supercell, mesh and strain; the expansion's bar |
| Vibrational entropy (J/(K mol of atoms)) | 16.75 | ±0.01 | supercell, mesh and strain |
| Static bulk modulus (GPa) | 32.0 | ±0.6 | supercell, mesh and strain |
| Bulk modulus, quasi-harmonic over volume (GPa) | 34.7 | ±1.4 | the fit's range |
| Cp (J/(g K)) | 0.691 | ±0.001 | supercell, mesh and strain; the expansion's bar |
| Debye temperature of the hot limit, from the mean square frequency (K) | 1141 | not calculated | nothing |

Linear expansion of S14 at 300 K, to first order (10⁻⁶/K)
| Run | Along a | Along b | Along c | Least principal value | Middle | Greatest |
| --- | --- | --- | --- | --- | --- | --- |
| Main | 4.7 | 3.9 | 16.3 | 0.8 | 5.6 | 22.7 |
| Repeated with other settings | 4.3 | 3.5 | 19.3 | 1.3 | 5.4 | 24.4 |

Against temperature
| T (K) | Volume expansion, first order (10⁻⁶/K) | Volume expansion, quasi-harmonic over volume (10⁻⁶/K) | Cp, first order (J/(g K)) | Bulk modulus, quasi-harmonic over volume (GPa) |
| --- | --- | --- | --- | --- |
| 100 | 15.0 | 14.5 | 0.278 | 34.6 |
| 200 | 24.6 | 23.3 | 0.530 | 34.6 |
| 300 | 29.1 | 27.6 | 0.691 | 34.7 |
| 400 | 31.4 | 30.0 | 0.796 | 34.8 |
| 600 | 33.5 | 32.6 | 0.915 | 35.0 |
| 900 | 34.7 | 34.6 | 0.993 | 35.3 |

Sources of the error bar on the first-order volume expansion of S14, added in quadrature
| Source | Arithmetic | Change (10⁻⁶/K) |
| --- | --- | --- |
| supercell, mesh and strain | 31.10 − 29.06 | 2.04 |
| the two theories | 27.60 − 29.06 | −1.46 |

Limits and warnings
No bar covers anharmonicity beyond the quasi-harmonic level or the functional's error.
For these phonons DFT's structure of S14 was relaxed afresh in the learned potential, which changed it by 1.1% in volume and up to 0.51 Å in an atom's place. The phonons are those of the result, which can differ from the search's structure too.
As relaxed in the potential, S14 has only the symmetry P1 within the tolerance used, so tensors' entries that DFT's P-1 forbids, and small differences between its equal sites, shouldn't be trusted.
The potential has no spins, so magnetic order, its heat capacity and its coupling to the lattice are left out.
In S14 50% of the rms force at 600 K isn't harmonic, so its values at that temperature and above are rough.
No separate long-range electric term is added to the phonons, so the splitting of longitudinal from transverse optical modes is missing at Γ and rough near it.
Values above room temperature assume that the phase survives.

Wall time and hardware
The relaxation and the phonons at rest, under strain and at each volume, with their tests, in the learned potential, for S14 (48 atoms in the cell): 159 s on one H100 and 20 CPU cores, both shared with up to five other calculations.


The route over volume fits a parabola to the phonons' free energy and entropy. On the same volumes, other polynomials give:
| T (K) | Fit | Volume expansion (10⁻⁶/K) | Bulk modulus (GPa) |
| --- | --- | --- | --- |
| 900 | Parabola, as above | 34.6 | 35.3 |
| 900 | Cubic | 49.5 | 25.7 |
| 900 | Quartic | 55.6 | 20.0 |


The quasi-harmonic bulk modulus rises on warming here, which is suspect. The scan over volume keeps the shape of least static
  energy at each volume, and not that of least free energy. In another structure, where that was tested by freeing all six
  strains, it had left the expansion above 300 K too low. So the quasi-harmonic values are rough, most of all when hot.